# Self-consistent phonons for ZrCl4: ZrBClO3

Its self-consistent runs, the preliminary ones and those for corrections included. Energies and band edges depend on the cutoff and k-points, and different programs and functionals share no zero. A gap that is reported also takes in k-points off these meshes
| Program | Functional | Cutoff (eV) | Cell | Å³/atom | k-points | Energy (eV) | Band edges on its mesh (eV) | Pressure (GPa) | Largest force (eV/Å) |
| --- | --- | --- | --- | --- | --- | --- | --- | --- | --- |
| Our DFT code | r2scan+rvv10 | 500 | Zr2Cl8 | 27.174 | 16 | −17071.08693 | 1.6920 5.6337 | −0.021 | 0.0093 |
| Our DFT code | r2scan+rvv10 | 500 | Zr2Cl8 | 27.194 | 16 | −17071.08698 | 1.6836 5.6306 | −0.002 | 0.0010 |
| Our DFT code | r2scan+rvv10 | 500 | Zr2Cl8 | 27.194 | 50 | −17071.08703 | 1.6836 5.6080 | −0.003 | 0.0009 |
| Our DFT code | r2scan+rvv10 | 500 | Zr2Cl8 | 27.194 | 12 | −17071.08704 | 1.6428 5.6253 | −0.003 | 0.0012 |
| Our DFT code | r2scan+rvv10 | 500 | Zr6Cl24 | 29.138 | 4 | −51210.13376 | 1.4833 4.7699 | 1.541 | 3.6274 |
| Our DFT code | r2scan+rvv10 | 500 | Zr6Cl24 | 29.138 | 4 | −51210.70608 | 1.3311 4.7395 | −0.975 | 3.2026 |
| Our DFT code | r2scan+rvv10 | 500 | Zr6Cl24 | 29.138 | 4 | −51211.11403 | 1.2808 4.5433 | −0.777 | 1.6937 |
| Our DFT code | r2scan+rvv10 | 500 | Zr6Cl24 | 29.138 | 4 | −51210.57092 | 1.4815 4.5048 | −1.151 | 2.1746 |
| Our DFT code | r2scan+rvv10 | 500 | Zr6Cl24 | 29.138 | 4 | −51211.00047 | 1.2711 4.9252 | −0.899 | 2.0341 |
| Our DFT code | r2scan+rvv10 | 500 | Zr6Cl24 | 29.138 | 4 | −51211.27293 | 1.1729 4.9298 | −0.513 | 2.5456 |
| Our DFT code | r2scan+rvv10 | 500 | Zr6Cl24 | 29.138 | 4 | −51210.19727 | 1.5548 4.6826 | −0.750 | 3.3412 |
| Our DFT code | r2scan+rvv10 | 500 | Zr6Cl24 | 29.138 | 4 | −51210.27801 | 1.4618 4.5867 | −0.750 | 3.2821 |
| Our DFT code | r2scan+rvv10 | 500 | Zr6Cl24 | 29.138 | 4 | −51211.05139 | 1.2133 4.6155 | 0.654 | 2.2819 |
| Our DFT code | r2scan+rvv10 | 500 | Zr6Cl24 | 29.138 | 4 | −51210.85648 | 1.2009 4.6560 | −0.523 | 1.6075 |
| Our DFT code | r2scan+rvv10 | 500 | Zr6Cl24 | 29.138 | 4 | −51210.64531 | 1.5415 4.8519 | 0.170 | 2.4509 |
| Our DFT code | r2scan+rvv10 | 500 | Zr6Cl24 | 29.138 | 4 | −51210.78616 | 1.3156 4.8074 | −0.819 | 2.4967 |
| Our DFT code | r2scan+rvv10 | 500 | Zr6Cl24 | 29.138 | 4 | −51210.87663 | 1.2641 4.5154 | −0.950 | 2.3935 |
| Our DFT code | r2scan+rvv10 | 500 | Zr6Cl24 | 29.138 | 4 | −51210.93367 | 1.3777 4.8003 | −0.398 | 2.7542 |
